# The study of a defect for F1-1: KRbV3AgO9

Its self-consistent runs, the preliminary ones and those for corrections included. Energies and band edges depend on the cutoff and k-points, and different programs and functionals share no zero. A gap that is reported also takes in k-points off these meshes
| Program | Functional | Cutoff (eV) | Cell | Å³/atom | k-points | Energy (eV) | Band edges on its mesh (eV) | Pressure (GPa) | Largest force (eV/Å) |
| --- | --- | --- | --- | --- | --- | --- | --- | --- | --- |
| Our DFT code | r2scan+rvv10 | 500 | Rb4K4Ag4V12O36 | 15.633 | 6 | −105180.61372 | 5.2575 7.4076 | −0.054 | 0.0848 |
| Our DFT code | r2scan+rvv10 | 500 | Rb4K4Ag4V12O36 | 15.626 | 6 | −105180.61521 | 5.2517 7.4112 | −0.005 | 0.0039 |
| Our DFT code | r2scan+rvv10 | 500 | Rb4K4Ag4V12O36 | 15.626 | 17 | −105180.61514 | 5.2568 7.4112 | −0.005 | 0.0039 |
| Our DFT code | r2scan (the frozen core as stored) | 500 | Rb4K4Ag4V12O36 | 15.626 | 6 | −105216.85592 | 5.2610 7.4266 | 0.925 | 0.0625 |
| Our DFT code | r2scan (the frozen core as stored) | 500 | Rb4K4Ag4V12O36 | 15.626 | 17 | −105216.85585 | 5.2662 7.4266 | 0.925 | 0.0625 |
| Our DFT code | r2scan (the frozen core as stored) | 500 | Rb4K4Ag4V12O36 | 15.626 | 17 | −105216.85585 | 5.2662 7.4266 |  |  |
| Our DFT code | hse06 (the frozen core as stored) | 500 | Rb4K4Ag4V12O36 | 15.626 | 4 | −104999.70957 | 4.5416 7.8998 |  |  |
| Our DFT code | r2scan (the frozen core as stored) | 500 | Rb4K4Ag4V12O36 | 15.626 | 10 | −105216.85579 | 5.2646 7.4266 | 0.925 | 0.0625 |
| VASP | r2scan | 420 | Rb4K4Ag4V12O36 | 15.626 | 10 | −685.85038 |  | 1.157 | 0.6519 |
| VASP | r2scan+rvv10 | 420 | Rb4K4Ag4V12O36 | 15.626 | 10 | −671.27288 |  | 0.235 | 0.7070 |
| Our DFT code | r2scan | 500 | Rb4K4Ag4V12O36 | 15.626 | 6 | −105216.84298 | 5.2636 7.4302 | 0.957 | 0.0567 |
| Our DFT code | r2scan | 500 | Rb4K4Ag4V12O36 | 15.626 | 17 | −105216.84290 | 5.2687 7.4302 | 0.957 | 0.0567 |
| Our DFT code | r2scan | 500 | Rb4K4Ag4V12O36 | 15.626 | 6 | −105216.84298 | 5.2636 7.4302 |  |  |
| Our DFT code | r2scan | 500 | Rb4K4Ag4V12O36 | 15.626 | 8 | −105216.84288 | 5.2664 7.4302 |  |  |
| VASP | r2scan+rvv10 | 420 | Ag1 | 17.278 | 104 | −21.03347 |  | −1.804 | 0.0000 |
| VASP | r2scan+rvv10 | 420 | Ge2 | 22.843 | 47 | −27.57068 |  | −0.285 | 0.0000 |
| VASP | r2scan+rvv10 | 420 | K1 | 76.265 | 35 | −5.71510 |  | −0.081 | 0.0000 |
| VASP | r2scan+rvv10 | 420 | Rb1 | 94.471 | 35 | −13.64191 |  | −0.075 | 0.0000 |
| VASP | r2scan+rvv10 | 420 | V1 | 13.261 | 145 | −13.81436 |  | −1.153 | 0.0000 |
| Our DFT code | r2scan+rvv10 (spin) | 500 | V2Ag6O8 | 14.434 | 18 | −55991.30253 | 9.7070 10.9367 | −2.205 | 0.3332 |
| Our DFT code | r2scan+rvv10 | 500 | V2Ag6O8 | 14.081 | 12 | −55991.34962 | 10.1111 11.2966 | −0.004 | 0.0151 |
| Our DFT code | r2scan+rvv10 | 500 | V2Ag6O8 | 14.081 | 57 | −55991.34993 | 10.1793 11.2966 | −0.004 | 0.0151 |
| Our DFT code | r2scan+rvv10 (spin) | 500 | K4V4O12 | 15.663 | 12 | −24671.15565 | 3.3060 6.6565 | −2.642 | 0.6328 |
| Our DFT code | r2scan+rvv10 | 500 | K4V4O12 | 15.190 | 10 | −24671.22317 | 3.6174 7.0194 | 0.008 | 0.0097 |
| Our DFT code | r2scan+rvv10 | 500 | K4V4O12 | 15.190 | 36 | −24671.22325 | 3.6103 7.0194 | 0.008 | 0.0096 |
| Our DFT code | r2scan+rvv10 (spin) | 500 | Rb3V5O14 | 15.825 | 11 | −32386.58844 | 3.5078 5.9239 | −2.803 | 0.8711 |
| Our DFT code | r2scan+rvv10 | 500 | Rb3V5O14 | 15.208 | 8 | −32386.67887 | 3.9516 6.3799 | −0.008 | 0.0083 |
| Our DFT code | r2scan+rvv10 | 500 | Rb3V5O14 | 15.208 | 26 | −32386.67882 | 3.9342 6.3799 | −0.008 | 0.0083 |
| Our DFT code | r2scan+rvv10 (spin) | 500 | Ag4O4 | 13.552 | 28 | −32672.83691 | 11.3454 11.5753 | −1.983 | 0.1162 |
| Our DFT code | r2scan+rvv10 | 500 | Ag4O4 | 13.181 | 28 | −32672.85927 | 11.8942 12.1089 | 0.150 | 0.0118 |
| Our DFT code | r2scan+rvv10 | 500 | Ag4O4 | 13.181 | 118 | −32672.85631 | 11.8953 12.0524 | 0.158 | 0.0086 |
| Our DFT code | r2scan+rvv10 | 500 | Ag4O4 | 13.181 | 100 | −32672.85623 | 11.8953 12.0348 | 0.158 | 0.0086 |
| Our DFT code | r2scan+rvv10 (spin) | 420 | Ag4O4 | 13.181 | 39 | −32672.49064 |  | 1.102 | 0.3956 |
| Our DFT code | r2scan+rvv10 | 420 | Ag4O4 | 13.181 | 39 | −32672.82127 | 11.8958 12.1130 | 0.184 | 0.0079 |
| Our DFT code | r2scan+rvv10 (spin) | 500 | Ge2O4 | 9.317 | 39 | −10877.32018 | 9.8027 12.4092 | −1.655 | 0.1801 |
| Our DFT code | r2scan+rvv10 | 500 | Ge2O4 | 9.245 | 30 | −10877.33703 | 10.0159 12.5853 | −0.080 | 0.0144 |
| Our DFT code | r2scan+rvv10 | 500 | Ge2O4 | 9.245 | 125 | −10877.33737 | 10.0157 12.5853 | −0.069 | 0.0143 |
| Our DFT code | r2scan+rvv10 (spin) | 500 | Rb4V4O12 | 17.173 | 12 | −31610.20113 | 3.2662 6.6436 | −2.431 | 0.6396 |
| Our DFT code | r2scan+rvv10 | 500 | Rb4V4O12 | 16.638 | 8 | −31610.27150 | 3.5368 7.0403 | −0.004 | 0.0099 |
| Our DFT code | r2scan+rvv10 | 500 | Rb4V4O12 | 16.638 | 33 | −31610.27164 | 3.5706 7.0209 | −0.004 | 0.0098 |

Its other runs
| Program | Run | Functional | Cutoff or basis | Atoms | k-mesh | Charge | Energy (eV) | Levels round the gap (eV) |
| --- | --- | --- | --- | --- | --- | --- | --- | --- |
| VASP | supercell | pbesol | 300 eV | 60 | one point |  | −448.90040 | 0.274 0.281 2.007 2.076 |
| VASP | supercell | pbesol | 300 eV | 60 | one point | -1 | −439.41688 | 0.269 0.658 2.027 2.080 |
| VASP | supercell | pbesol | 300 eV | 60 | one point | -1 | −439.47890 | 0.410 0.572 2.029 2.084 |
| VASP | supercell | pbesol | 300 eV | 60 | one point | -1 | −439.52380 | 0.562 0.703 2.044 2.125 |
| VASP | supercell | pbesol | 300 eV | 60 | one point | +1 | −440.40098 | 0.078 0.194 0.247 1.990 |
| VASP | supercell | pbesol | 300 eV | 60 | one point | +1 | −440.39773 | 0.071 0.186 0.238 1.987 |
| VASP | supercell | pbesol | 300 eV | 60 | one point | +1 | −440.40653 | 0.091 0.124 0.264 1.991 |
| VASP | supercell | pbesol | 300 eV | 60 | one point |  | −440.14574 | 0.279 0.293 2.023 2.082; 0.272 0.320 0.538 2.032 |
| VASP | supercell | pbesol | 300 eV | 60 | one point |  | −440.14485 | 0.268 0.296 2.022 2.078; 0.262 0.312 0.556 2.031 |
| VASP | supercell | pbesol | 300 eV | 60 | one point |  | −440.14351 | 0.270 0.288 2.019 2.082; 0.266 0.316 0.529 2.028 |
| VASP | supercell | r2scan+rvv10 | 420 eV | 60 | one point |  | −671.38792 | −0.150 −0.143 1.887 1.942 |
| VASP | supercell | r2scan+rvv10 | 420 eV | 60 | one point | -1 | −666.79135 | 0.182 0.345 1.902 1.971 |
| VASP | supercell | r2scan+rvv10 | 420 eV | 60 | one point | +1 | −666.84044 | −0.356 −0.252 −0.186 1.855 |
| VASP | supercell | r2scan+rvv10 | 420 eV | 60 | one point |  | −667.08392 | −0.155 −0.138 1.891 1.940; −0.136 −0.061 0.251 1.900 |
| VASP | supercell distorted for a carrier | pbesol | 300 eV | 60 | one point | -1 | −439.38503 | 0.698 0.993 2.056 2.143 |
| VASP | supercell distorted for a carrier | pbesol | 300 eV | 60 | one point | -1 | −439.30428 | 0.612 1.106 2.056 2.122 |
| VASP | supercell distorted for a carrier | pbesol | 300 eV | 60 | one point | -1 | −439.31875 | 0.563 1.098 2.058 2.118 |
| VASP | supercell distorted for a carrier | pbesol | 300 eV | 60 | one point | -1 | −439.33706 | 0.580 1.080 2.054 2.119 |
| VASP | supercell distorted for a carrier | r2scan+rvv10 | 420 eV | 60 | one point | -1 | −666.56859 | 0.191 0.799 1.901 1.958 |
| VASP | supercell distorted for a carrier | r2scan+rvv10 | 420 eV | 60 | one point | -1 | −666.64132 | 0.335 0.659 1.912 1.989 |
| VASP | supercell | pbesol | 300 eV | 60 | one point | -1 | −439.52553 | 0.554 0.706 2.044 2.129 |
| VASP | supercell | pbesol | 300 eV | 60 | one point | -1 | −439.52400 | 0.556 0.718 2.045 2.128 |
| VASP | supercell | pbesol | 300 eV | 60 | one point |  | −448.89517 | 0.273 0.288 2.003 2.076 |
